# A search for the first reaction for F1-1: Er3Bi8Sb

Its self-consistent runs, the preliminary ones and those for corrections included. Energies and band edges depend on the cutoff and k-points, and different programs and functionals share no zero
| Program | Functional | Cutoff (eV) | Cell | Å³/atom | k-points | Energy (eV) | Pressure (GPa) | Largest force (eV/Å) |
| --- | --- | --- | --- | --- | --- | --- | --- | --- |
| VASP | r2scan+rvv10 (spin, 4f in the core) | 500 | Bi2Er3Sb1 | 29.958 | 7 | −249.05694 |  | 0.0378 |
| VASP | r2scan+rvv10 (4f in the core) | 600 | Bi2Er3Sb1 | 29.609 | 10 | −248.98572 | −0.036 | 0.0053 |
| VASP | r2scan+rvv10 (spin, 4f in the core) | 500 | Bi2Er3Sb1 | 29.609 | 19 | −248.99784 |  | 0.0073 |
| VASP | r2scan+rvv10 (4f in the core) | 500 | Bi2Er3Sb1 | 29.609 | 19 | −248.99785 |  | 0.0073 |
| VASP | r2scan+rvv10 (4f in the core) | 600 | Bi2Er3Sb1 | 29.609 | 31 | −248.99803 | −0.026 | 0.0020 |
| VASP | r2scan+rvv10 (spin, 4f in the core) | 500 | Er1Bi1 | 30.488 | 8 | −93.61970 |  | 0.0000 |
| VASP | r2scan+rvv10 (4f in the core) | 600 | Er1Bi1 | 30.141 | 20 | −93.66383 | −0.021 | 0.0000 |
| VASP | r2scan+rvv10 (spin, 4f in the core) | 500 | Er1Bi1 | 30.141 | 35 | −93.65984 |  | 0.0000 |
| VASP | r2scan+rvv10 (4f in the core) | 500 | Er1Bi1 | 30.141 | 35 | −93.65984 |  | 0.0000 |
| VASP | r2scan+rvv10 (4f in the core) | 600 | Er1Bi1 | 30.141 | 72 | −93.66587 | −0.040 | 0.0000 |
| VASP | r2scan+rvv10 (spin, 4f in the core) | 500 | Er5Sb4Bi1 | 29.444 | 5 | −340.25155 |  | 0.0893 |
| VASP | r2scan+rvv10 (4f in the core) | 600 | Er5Sb4Bi1 | 28.896 | 5 | −340.28909 | 0.014 | 0.0176 |
| VASP | r2scan+rvv10 (spin, 4f in the core) | 500 | Er5Sb4Bi1 | 28.896 | 14 | −340.37995 |  | 0.0302 |
| VASP | r2scan+rvv10 (4f in the core) | 500 | Er5Sb4Bi1 | 28.896 | 14 | −340.37995 |  | 0.0311 |
| VASP | r2scan+rvv10 (4f in the core) | 600 | Er5Sb4Bi1 | 28.896 | 24 | −340.35257 | −0.043 | 0.0106 |
| VASP | r2scan+rvv10 (spin, 4f in the core) | 500 | Bi1Er3Sb2 | 29.564 | 7 | −217.06347 |  | 0.0416 |
| VASP | r2scan+rvv10 (4f in the core) | 600 | Bi1Er3Sb2 | 29.068 | 10 | −216.99474 | 0.002 | 0.0042 |
| VASP | r2scan+rvv10 (spin, 4f in the core) | 500 | Bi1Er3Sb2 | 29.068 | 19 | −217.00798 |  | 0.0073 |
| VASP | r2scan+rvv10 (4f in the core) | 500 | Bi1Er3Sb2 | 29.068 | 19 | −217.00798 |  | 0.0074 |
| VASP | r2scan+rvv10 (4f in the core) | 600 | Bi1Er3Sb2 | 29.068 | 31 | −217.00690 | 0.011 | 0.0025 |
| VASP | r2scan+rvv10 (spin, 4f in the core) | 500 | Sb5Bi1Er6 | 29.317 | 9 | −402.10386 |  | 0.0382 |
| VASP | r2scan+rvv10 (4f in the core) | 600 | Sb5Bi1Er6 | 28.767 | 10 | −402.07844 | 0.006 | 0.0062 |
| VASP | r2scan+rvv10 (spin, 4f in the core) | 500 | Sb5Bi1Er6 | 28.767 | 30 | −402.00353 |  | 0.0051 |
| VASP | r2scan+rvv10 (4f in the core) | 500 | Sb5Bi1Er6 | 28.767 | 30 | −402.00353 |  | 0.0047 |
| VASP | r2scan+rvv10 (4f in the core) | 600 | Sb5Bi1Er6 | 28.767 | 46 | −402.02012 | 0.119 | 0.0071 |
| VASP | r2scan+rvv10 (spin) | 500 | Ba4F10 | 16.908 | 8 | −188.24522 |  | 0.0803 |
| VASP | r2scan+rvv10 (spin) | 600 | Ba4F10 | 16.628 | 12 | −188.27630 | −0.019 | 0.0041 |
| VASP | r2scan+rvv10 | 500 | Ba4F10 | 16.628 | 17 | −187.78176 |  | 0.1505 |
| VASP | r2scan+rvv10 (spin) | 500 | Ba4F10 | 16.628 | 17 | −188.26481 |  | 0.0234 |
| VASP | r2scan+rvv10 (spin) | 500 | Ba4F10 | 16.628 | 17 | −187.78175 |  | 0.1499 |
| VASP | r2scan+rvv10 (spin) | 500 | Ba4F10 | 16.628 | 17 | −188.26001 |  | 0.0323 |
| VASP | r2scan+rvv10 (spin) | 500 | Ba4F10 | 16.628 | 17 | −188.25924 |  | 0.0358 |
| VASP | r2scan+rvv10 (spin) | 500 | Ba4F10 | 16.628 | 17 | −188.09515 |  | 0.1668 |
| VASP | r2scan+rvv10 (spin) | 500 | Ba8F20 | 16.628 | 12 | −376.52258 |  | 0.0342 |
| VASP | r2scan+rvv10 (spin) | 600 | Ba4F10 | 16.628 | 42 | −188.26683 | −0.031 | 0.0602 |
| VASP | r2scan+rvv10 (spin) | 500 | Ba1F2 | 19.762 | 10 | −45.63153 |  | 0.0000 |
| VASP | r2scan+rvv10 | 600 | Ba1F2 | 19.520 | 8 | −45.62520 | 0.014 | 0.0000 |
| VASP | r2scan+rvv10 | 600 | Ba1F2 | 19.520 | 20 | −45.62528 | −0.003 | 0.0000 |
| VASP | r2scan+rvv10 (spin) | 500 | Ba4F8 | 17.914 | 10 | −182.44329 |  | 0.0223 |
| VASP | r2scan+rvv10 | 600 | Ba4F8 | 17.558 | 8 | −182.44201 | 0.010 | 0.0231 |
| VASP | r2scan+rvv10 | 600 | Ba4F8 | 17.558 | 28 | −182.44258 | −0.004 | 0.0231 |
| VASP | r2scan+rvv10 (spin) | 500 | Ba2F4 | 17.015 | 10 | −90.81487 |  | 0.0000 |
| VASP | r2scan+rvv10 | 600 | Ba2F4 | 16.470 | 8 | −90.82953 | 0.026 | 0.0000 |
| VASP | r2scan+rvv10 | 600 | Ba2F4 | 16.470 | 24 | −90.82941 | −0.006 | 0.0000 |
| VASP | r2scan+rvv10 (spin) | 500 | Ba2Bi4 | 38.254 | 11 | −290.97820 |  | 0.2407 |
| VASP | r2scan+rvv10 | 600 | Ba2Bi4 | 37.324 | 14 | −291.14281 | 0.018 | 0.0192 |
| VASP | r2scan+rvv10 | 600 | Ba2Bi4 | 37.324 | 68 | −291.06565 | 0.148 | 0.0710 |
| VASP | r2scan+rvv10 (spin) | 500 | Ba6Bi12 | 38.169 | 5 | −873.04825 |  | 0.3218 |
| VASP | r2scan+rvv10 | 600 | Ba6Bi12 | 37.450 | 8 | −873.43451 | −0.006 | 0.0073 |
| VASP | r2scan+rvv10 | 600 | Ba6Bi12 | 37.450 | 28 | −873.17494 | 0.085 | 0.1605 |
